# Local structure and the atoms' vibrations: BeXe5Cl12, polymorph S17

The nominal charges in BeXe5Cl12 are Be +2, Xe +2 and Cl -1.

Local structure and the atoms' vibrations of polymorph S17: near contacts, from the learned potential's harmonic phonons
| Pair | Contacts in the primitive cell | Mean length (Å) | Static variance (Å²) | Thermal σ² at 20 K (Å²) | At 300 K | Range of lengths (Å) | Range of σ² at 300 K |
| --- | --- | --- | --- | --- | --- | --- | --- |
| Be–Cl | 8 | 2.020 | 0.0000 | 0.0044 | 0.0055 | 2.017 to 2.023 | 0.0054 to 0.0055 |
| Cl–Cl | 10 | 1.991 | 0.0000 | 0.0017 | 0.0020 | 1.988 to 1.993 | 0.0020 to 0.0020 |
| Xe–Cl | 100 | 4.022 | 0.0512 | 0.0148 | 0.1435 | 3.464 to 4.609 | 0.0541 to 0.5308 |
| Xe–Xe from 4.09 Å | 13 | 4.296 | 0.0186 | 0.0129 | 0.1519 | 4.095 to 4.466 | 0.0719 to 0.2642 |
| Xe–Xe from 4.76 Å | 16 | 5.074 | 0.0235 | 0.0261 | 0.3484 | 4.759 to 5.183 | 0.1802 to 0.6843 |

The atoms' vibrations in S17, where β is the reduced partition function ratio for a nominal isotope one unit heavier than the element's mean mass
| Element | Kinetic energy at 300 K (meV) | Mean force constant (N/m) | 1000 ln β per mass unit at 300 K | At 600 K |
| --- | --- | --- | --- | --- |
| Be | 58.25 | 157 | 75.24 | 20.57 |
| Cl | 42.44 | 113 | 3.89 | 1.04 |
| Xe | 38.87 | 9 | 0.03 | 0.01 |

Limits and warnings
The motion is harmonic, so the peaks are symmetric. These values have no error bar of their own.
For these phonons DFT's structure of S17 was relaxed afresh in the learned potential, which changed it by 3.1% in volume and up to 0.99 Å in an atom's place. The phonons are those of the result, which can differ from the search's structure too.
In S17 57% of the rms force at 100 K isn't harmonic, so its values at that temperature and above are rough.
No separate long-range electric term is added to the phonons, so the splitting of longitudinal from transverse optical modes is missing at Γ and rough near it.
The Xe–Cl shell has no clear end, as the next distance after 4.609 Å is 4.709 Å.
The Xe–Xe shell has no clear end, as the next distance after 5.183 Å is 5.666 Å.
A shell ends at the widest gap in its distances that begins within 1.35 times the shortest. For loose contacts a small change of structure can move that end far, so their counts and means can't be compared between polymorphs. The Xe–Cl contacts stop at 4.609 Å, and the next is at 4.709 Å. The Xe–Xe contacts stop at 5.183 Å, and the next is at 5.666 Å.

Wall time and hardware
The phonons, the pair distributions and the neutron spectra together, in the learned potential, for S17 (36 atoms in the cell): 25 s on one H100 and 20 CPU cores, both shared with up to five other calculations.
